# Self-consistent phonons for F1-1: FeCuNiO3

Its self-consistent runs, the preliminary ones and those for corrections included. Energies and band edges depend on the program, functional, cutoff and k-points. A gap that is reported also takes in k-points off these meshes
| Program | Functional | Cutoff (eV) | Cell | Å³/atom | k-points | Energy (eV) | Band edges on its mesh (eV) | Pressure (GPa) | Largest force (eV/Å) |
| --- | --- | --- | --- | --- | --- | --- | --- | --- | --- |
| Our DFT code | r2scan+rvv10 (spin) | 500 | Cu4Ni4Fe4O12 | 10.490 | 15 | −74655.27691 | 11.8932 12.3656 | −1.933 | 0.2607 |
| Our DFT code | r2scan+rvv10 (spin) | 500 | Cu4Ni4Fe4O12 | 10.396 | 27 | −74655.32482 | 12.0048 12.5391 | −0.007 | 0.0041 |
| Our DFT code | r2scan+rvv10 (spin) | 500 | Cu4Ni4Fe4O12 | 10.396 | 56 | −74655.32481 | 12.0086 12.5412 | −0.007 | 0.0041 |
| Our DFT code | r2scan+rvv10 (spin) | 500 | Cu4Ni4Fe4O12 | 10.396 | 52 | −74655.32478 | 12.0055 12.5398 | −0.007 | 0.0041 |
| Our DFT code | r2scan+rvv10 (spin) | 500 | Cu4Ni4Fe4O12 | 10.396 | 48 | −74655.32486 | 12.0056 12.5563 | −0.007 | 0.0041 |
| Our DFT code | r2scan+rvv10 (spin) | 500 | Cu16Ni16Fe16O48 | 10.525 | 12 | −298617.00946 | 11.8803 12.2867 | −1.255 | 2.7973 |
| Our DFT code | r2scan+rvv10 (spin) | 500 | Cu16Ni16Fe16O48 | 10.525 | 12 | −298617.27956 | 11.8472 12.2929 | −1.129 | 3.2356 |
| Our DFT code | r2scan+rvv10 (spin) | 500 | Cu16Ni16Fe16O48 | 10.525 | 12 | −298616.99423 | 11.7976 12.2693 | −0.932 | 2.2670 |
| Our DFT code | r2scan+rvv10 (spin) | 500 | Cu16Ni16Fe16O48 | 10.525 | 12 | −298616.98423 | 11.8914 12.3607 | −0.621 | 2.9212 |
| Our DFT code | r2scan+rvv10 (spin) | 500 | Cu16Ni16Fe16O48 | 10.525 | 12 | −298617.92112 | 11.8555 12.2504 | −1.420 | 2.5011 |
| Our DFT code | r2scan+rvv10 (spin) | 500 | Cu16Ni16Fe16O48 | 10.525 | 12 | −298616.85341 |  | −1.212 | 2.6542 |
| Our DFT code | r2scan+rvv10 (spin) | 500 | Cu16Ni16Fe16O48 | 10.525 | 12 | −298616.80248 |  | −0.752 | 2.4356 |
| Our DFT code | r2scan+rvv10 (spin) | 500 | Cu16Ni16Fe16O48 | 10.525 | 12 | −298616.84543 |  | −0.984 | 3.2518 |
| Our DFT code | r2scan+rvv10 (spin) | 500 | Cu16Ni16Fe16O48 | 10.525 | 12 | −298616.69044 | 11.8496 12.2598 | −0.914 | 2.1756 |
| Our DFT code | r2scan+rvv10 (spin) | 500 | Cu16Ni16Fe16O48 | 10.525 | 12 | −298616.82909 | 11.8473 12.2563 | −1.290 | 2.1068 |
| Our DFT code | r2scan+rvv10 (spin) | 500 | Cu16Ni16Fe16O48 | 10.525 | 12 | −298616.64018 | 11.7824 12.3374 | −0.778 | 2.1819 |
| Our DFT code | r2scan+rvv10 (spin) | 500 | Cu16Ni16Fe16O48 | 10.525 | 12 | −298617.18650 |  | −0.944 | 2.0902 |
| Our DFT code | r2scan+rvv10 (spin) | 500 | Cu16Ni16Fe16O48 | 10.525 | 12 | −298616.83148 | 11.8675 12.2780 | −0.963 | 2.7025 |
| Our DFT code | r2scan+rvv10 (spin) | 500 | Cu16Ni16Fe16O48 | 10.525 | 12 | −298617.51970 | 11.8547 12.2931 | −1.315 | 4.0255 |
